# Tests for magnetic moments: KLuBr4

The nominal charges in KLuBr4 are K +1, Lu +3 and Br -1.

Our DFT code, spin-polarised r²SCAN, polymorph S1, seeded moments: parallel (some lines and columns)
Crystal: 36 atoms, lattice volume = 1202.603 Å³
Starting moments: Σ|m| = 36 μB on 36 of 36 sites
SCF iter   1: F=-164726.301880 eV  dr2=1.32e2  M=0.000 μB ∫|m|=3.725 μB
SCF iter   2: F=-164811.325488 eV  dr2=1.73e1  M=0.000 μB ∫|m|=2.316 μB
SCF iter  10: F=-164819.938733 eV  dr2=1.37e-4  M=0.000 μB ∫|m|=0.094 μB
SCF iter  18: F=-164819.938983 eV  dr2=1.27e-10  M=0.000 μB ∫|m|=0.000 μB
SCF converged after 18 iterations
Magnetization: 0.0000 μB (186.0000 up, 186.0000 down)
Absolute magnetization: 0.0000 μB (∫|ρ↑−ρ↓|, with the PAW one-centre terms)
E sigma→0 (E₀):  -164819.938983 eV

Our DFT code, spin-polarised r²SCAN, polymorph S1, seeded moments: opposed 1 (some lines and columns)
Crystal: 36 atoms, lattice volume = 1202.603 Å³
Starting moments: Σ|m| = 36 μB on 36 of 36 sites
SCF iter   1: F=-164722.415899 eV  dr2=1.35e2  M=0.000 μB ∫|m|=5.006 μB
SCF iter   2: F=-164811.370732 eV  dr2=1.69e1  M=0.000 μB ∫|m|=2.796 μB
SCF iter   9: F=-164819.938242 eV  dr2=3.35e-4  M=0.000 μB ∫|m|=0.146 μB
SCF iter  17: F=-164819.938983 eV  dr2=1.27e-9  M=0.000 μB ∫|m|=0.000 μB
SCF converged after 17 iterations
Magnetization: 0.0000 μB (186.0000 up, 186.0000 down)
Absolute magnetization: 0.0000 μB (∫|ρ↑−ρ↓|, with the PAW one-centre terms)
E sigma→0 (E₀):  -164819.938983 eV

Our DFT code, spin-polarised r²SCAN, polymorph S1, seeded moments: opposed 2 (some lines and columns)
Crystal: 36 atoms, lattice volume = 1202.603 Å³
Starting moments: Σ|m| = 36 μB on 36 of 36 sites
SCF iter   1: F=-164722.741753 eV  dr2=1.35e2  M=0.000 μB ∫|m|=4.764 μB
SCF iter   2: F=-164811.372005 eV  dr2=1.69e1  M=0.000 μB ∫|m|=2.728 μB
SCF iter   9: F=-164819.938273 eV  dr2=3.38e-4  M=0.000 μB ∫|m|=0.146 μB
SCF iter  17: F=-164819.938983 eV  dr2=2.56e-9  M=0.000 μB ∫|m|=0.000 μB
SCF converged after 17 iterations
Magnetization: 0.0000 μB (186.0000 up, 186.0000 down)
Absolute magnetization: 0.0001 μB (∫|ρ↑−ρ↓|, with the PAW one-centre terms)
E sigma→0 (E₀):  -164819.938983 eV

Our DFT code, spin-polarised r²SCAN, polymorph S11, seeded moments: parallel (some lines and columns)
Crystal: 24 atoms, lattice volume = 867.470 Å³
Starting moments: Σ|m| = 24 μB on 24 of 24 sites
SCF iter   1: F=-109828.394132 eV  dr2=7.41e1  M=0.000 μB ∫|m|=2.437 μB
SCF iter   2: F=-109875.110880 eV  dr2=1.03e1  M=0.000 μB ∫|m|=1.537 μB
SCF iter  10: F=-109879.895087 eV  dr2=1.14e-4  M=0.000 μB ∫|m|=0.064 μB
SCF iter  18: F=-109879.895263 eV  dr2=1.08e-10  M=0.000 μB ∫|m|=0.000 μB
SCF converged after 18 iterations
Magnetization: 0.0000 μB (124.0000 up, 124.0000 down)
Absolute magnetization: 0.0000 μB (∫|ρ↑−ρ↓|, with the PAW one-centre terms)
E sigma→0 (E₀):  -109879.895263 eV

Our DFT code, spin-polarised r²SCAN, polymorph S11, seeded moments: opposed 1 (some lines and columns)
Crystal: 24 atoms, lattice volume = 867.470 Å³
Starting moments: Σ|m| = 24 μB on 24 of 24 sites
SCF iter   1: F=-109826.221790 eV  dr2=7.61e1  M=0.000 μB ∫|m|=3.410 μB
SCF iter   2: F=-109875.098909 eV  dr2=1.01e1  M=0.000 μB ∫|m|=1.929 μB
SCF iter   9: F=-109879.894761 eV  dr2=2.37e-4  M=0.000 μB ∫|m|=0.102 μB
SCF iter  17: F=-109879.895263 eV  dr2=1.62e-9  M=0.000 μB ∫|m|=0.000 μB
SCF converged after 17 iterations
Magnetization: 0.0000 μB (124.0000 up, 124.0000 down)
Absolute magnetization: 0.0001 μB (∫|ρ↑−ρ↓|, with the PAW one-centre terms)
E sigma→0 (E₀):  -109879.895263 eV

Our DFT code, spin-polarised r²SCAN, polymorph S11, seeded moments: opposed 2 (some lines and columns)
Crystal: 24 atoms, lattice volume = 867.470 Å³
Starting moments: Σ|m| = 24 μB on 24 of 24 sites
SCF iter   1: F=-109826.194640 eV  dr2=7.61e1  M=0.000 μB ∫|m|=3.094 μB
SCF iter   2: F=-109875.119620 eV  dr2=1.01e1  M=0.000 μB ∫|m|=1.780 μB
SCF iter   9: F=-109879.894328 eV  dr2=2.49e-4  M=0.000 μB ∫|m|=0.096 μB
SCF iter  17: F=-109879.895263 eV  dr2=1.74e-9  M=0.000 μB ∫|m|=0.000 μB
SCF converged after 17 iterations
Magnetization: 0.0000 μB (124.0000 up, 124.0000 down)
Absolute magnetization: 0.0001 μB (∫|ρ↑−ρ↓|, with the PAW one-centre terms)
E sigma→0 (E₀):  -109879.895263 eV

Our DFT code, spin-polarised r²SCAN, polymorph S3, seeded moments: parallel (some lines and columns)
Crystal: 48 atoms, lattice volume = 1597.764 Å³
Starting moments: Σ|m| = 48 μB on 48 of 48 sites
SCF iter   1: F=-219634.033500 eV  dr2=1.77e2  M=0.000 μB ∫|m|=4.957 μB
SCF iter   2: F=-219748.110390 eV  dr2=2.35e1  M=0.000 μB ∫|m|=3.087 μB
SCF iter  10: F=-219759.893450 eV  dr2=1.80e-4  M=0.000 μB ∫|m|=0.126 μB
SCF iter  18: F=-219759.893788 eV  dr2=1.82e-10  M=0.000 μB ∫|m|=0.000 μB
SCF converged after 18 iterations
Magnetization: 0.0000 μB (248.0000 up, 248.0000 down)
Absolute magnetization: 0.0000 μB (∫|ρ↑−ρ↓|, with the PAW one-centre terms)
E sigma→0 (E₀):  -219759.893788 eV

Our DFT code, spin-polarised r²SCAN, polymorph S3, seeded moments: opposed 1 (some lines and columns)
Crystal: 48 atoms, lattice volume = 1597.764 Å³
Starting moments: Σ|m| = 48 μB on 48 of 48 sites
SCF iter   1: F=-219628.590426 eV  dr2=1.83e2  M=0.000 μB ∫|m|=6.980 μB
SCF iter   2: F=-219748.177438 eV  dr2=2.30e1  M=0.000 μB ∫|m|=3.854 μB
SCF iter  10: F=-219759.893333 eV  dr2=2.21e-4  M=0.000 μB ∫|m|=0.136 μB
SCF iter  18: F=-219759.893788 eV  dr2=8.71e-11  M=0.000 μB ∫|m|=0.000 μB
SCF converged after 18 iterations
Magnetization: 0.0000 μB (248.0000 up, 248.0000 down)
Absolute magnetization: 0.0000 μB (∫|ρ↑−ρ↓|, with the PAW one-centre terms)
E sigma→0 (E₀):  -219759.893788 eV

Our DFT code, spin-polarised r²SCAN, polymorph S3, seeded moments: opposed 2 (some lines and columns)
Crystal: 48 atoms, lattice volume = 1597.764 Å³
Starting moments: Σ|m| = 48 μB on 48 of 48 sites
SCF iter   1: F=-219629.183418 eV  dr2=1.82e2  M=0.000 μB ∫|m|=6.211 μB
SCF iter   2: F=-219748.195489 eV  dr2=2.30e1  M=0.000 μB ∫|m|=3.552 μB
SCF iter   9: F=-219759.892814 eV  dr2=5.01e-4  M=0.000 μB ∫|m|=0.194 μB
SCF iter  17: F=-219759.893788 eV  dr2=1.69e-9  M=0.000 μB ∫|m|=0.000 μB
SCF converged after 17 iterations
Magnetization: 0.0000 μB (248.0000 up, 248.0000 down)
Absolute magnetization: 0.0000 μB (∫|ρ↑−ρ↓|, with the PAW one-centre terms)
E sigma→0 (E₀):  -219759.893788 eV

Our DFT code, spin-polarised r²SCAN, polymorph S4, seeded moments: parallel (some lines and columns)
Crystal: 48 atoms, lattice volume = 1600.958 Å³
Starting moments: Σ|m| = 48 μB on 48 of 48 sites
SCF iter   1: F=-219632.852343 eV  dr2=1.79e2  M=0.000 μB ∫|m|=4.971 μB
SCF iter   2: F=-219748.230514 eV  dr2=2.33e1  M=0.000 μB ∫|m|=3.088 μB
SCF iter  10: F=-219759.890439 eV  dr2=1.86e-4  M=0.000 μB ∫|m|=0.125 μB
SCF iter  18: F=-219759.890775 eV  dr2=1.79e-10  M=0.000 μB ∫|m|=0.000 μB
SCF converged after 18 iterations
Magnetization: 0.0000 μB (248.0000 up, 248.0000 down)
Absolute magnetization: 0.0000 μB (∫|ρ↑−ρ↓|, with the PAW one-centre terms)
E sigma→0 (E₀):  -219759.890775 eV

Our DFT code, spin-polarised r²SCAN, polymorph S4, seeded moments: opposed 1 (some lines and columns)
Crystal: 48 atoms, lattice volume = 1600.958 Å³
Starting moments: Σ|m| = 48 μB on 48 of 48 sites
SCF iter   1: F=-219627.401667 eV  dr2=1.84e2  M=0.000 μB ∫|m|=6.632 μB
SCF iter   2: F=-219748.311748 eV  dr2=2.27e1  M=0.000 μB ∫|m|=3.714 μB
SCF iter   9: F=-219759.889815 eV  dr2=4.30e-4  M=0.000 μB ∫|m|=0.196 μB
SCF iter  17: F=-219759.890775 eV  dr2=2.86e-9  M=0.000 μB ∫|m|=0.000 μB
SCF converged after 17 iterations
Magnetization: 0.0000 μB (248.0000 up, 248.0000 down)
Absolute magnetization: 0.0001 μB (∫|ρ↑−ρ↓|, with the PAW one-centre terms)
E sigma→0 (E₀):  -219759.890775 eV

Our DFT code, spin-polarised r²SCAN, polymorph S4, seeded moments: opposed 2 (some lines and columns)
Crystal: 48 atoms, lattice volume = 1600.958 Å³
Starting moments: Σ|m| = 48 μB on 48 of 48 sites
SCF iter   1: F=-219627.866723 eV  dr2=1.83e2  M=0.000 μB ∫|m|=6.320 μB
SCF iter   2: F=-219748.312329 eV  dr2=2.28e1  M=0.000 μB ∫|m|=3.593 μB
SCF iter   9: F=-219759.889828 eV  dr2=4.60e-4  M=0.000 μB ∫|m|=0.191 μB
SCF iter  17: F=-219759.890775 eV  dr2=1.76e-9  M=0.000 μB ∫|m|=0.000 μB
SCF converged after 17 iterations
Magnetization: 0.0000 μB (248.0000 up, 248.0000 down)
Absolute magnetization: 0.0000 μB (∫|ρ↑−ρ↓|, with the PAW one-centre terms)
E sigma→0 (E₀):  -219759.890775 eV

Our DFT code, spin-polarised r²SCAN, polymorph S5, seeded moments: parallel (some lines and columns)
Crystal: 12 atoms, lattice volume = 397.974 Å³
Starting moments: Σ|m| = 12 μB on 12 of 12 sites
SCF iter   1: F=-54907.481311 eV  dr2=4.57e1  M=0.000 μB ∫|m|=1.241 μB
SCF iter   2: F=-54936.886883 eV  dr2=6.07e0  M=0.000 μB ∫|m|=0.772 μB
SCF iter  10: F=-54939.963309 eV  dr2=5.07e-5  M=0.000 μB ∫|m|=0.030 μB
SCF iter  18: F=-54939.963391 eV  dr2=9.29e-11  M=0.000 μB ∫|m|=0.000 μB
SCF converged after 18 iterations
Magnetization: 0.0000 μB (62.0000 up, 62.0000 down)
Absolute magnetization: 0.0000 μB (∫|ρ↑−ρ↓|, with the PAW one-centre terms)
E sigma→0 (E₀):  -54939.963391 eV

Our DFT code, spin-polarised r²SCAN, polymorph S5, seeded moments: opposed 1 (some lines and columns)
Crystal: 12 atoms, lattice volume = 397.974 Å³
Starting moments: Σ|m| = 12 μB on 12 of 12 sites
SCF iter   1: F=-54906.151987 eV  dr2=4.70e1  M=0.000 μB ∫|m|=1.773 μB
SCF iter   2: F=-54936.892421 eV  dr2=5.95e0  M=0.000 μB ∫|m|=0.983 μB
SCF iter   9: F=-54939.963135 eV  dr2=1.06e-4  M=0.000 μB ∫|m|=0.051 μB
SCF iter  17: F=-54939.963391 eV  dr2=5.90e-10  M=0.000 μB ∫|m|=0.000 μB
SCF converged after 17 iterations
Magnetization: 0.0000 μB (62.0000 up, 62.0000 down)
Absolute magnetization: 0.0000 μB (∫|ρ↑−ρ↓|, with the PAW one-centre terms)
E sigma→0 (E₀):  -54939.963391 eV

Our DFT code, spin-polarised r²SCAN, polymorph S5, seeded moments: opposed 2 (some lines and columns)
Crystal: 12 atoms, lattice volume = 397.974 Å³
Starting moments: Σ|m| = 12 μB on 12 of 12 sites
SCF iter   1: F=-54906.188569 eV  dr2=4.70e1  M=0.000 μB ∫|m|=1.603 μB
SCF iter   2: F=-54936.898534 eV  dr2=5.95e0  M=0.000 μB ∫|m|=0.901 μB
SCF iter  10: F=-54939.963290 eV  dr2=4.76e-5  M=0.000 μB ∫|m|=0.031 μB
SCF iter  18: F=-54939.963391 eV  dr2=3.39e-11  M=0.000 μB ∫|m|=0.000 μB
SCF converged after 18 iterations
Magnetization: 0.0000 μB (62.0000 up, 62.0000 down)
Absolute magnetization: 0.0000 μB (∫|ρ↑−ρ↓|, with the PAW one-centre terms)
E sigma→0 (E₀):  -54939.963391 eV

Our DFT code, spin-polarised r²SCAN, polymorph S6, seeded moments: parallel (some lines and columns)
Crystal: 24 atoms, lattice volume = 812.826 Å³
Starting moments: Σ|m| = 24 μB on 24 of 24 sites
SCF iter   1: F=-109813.214820 eV  dr2=9.32e1  M=0.000 μB ∫|m|=2.518 μB
SCF iter   2: F=-109874.318470 eV  dr2=1.13e1  M=0.000 μB ∫|m|=1.545 μB
SCF iter  10: F=-109879.957060 eV  dr2=1.11e-4  M=0.000 μB ∫|m|=0.064 μB
SCF iter  18: F=-109879.957239 eV  dr2=1.02e-10  M=0.000 μB ∫|m|=0.000 μB
SCF converged after 18 iterations
Magnetization: 0.0000 μB (124.0000 up, 124.0000 down)
Absolute magnetization: 0.0000 μB (∫|ρ↑−ρ↓|, with the PAW one-centre terms)
E sigma→0 (E₀):  -109879.957239 eV

Our DFT code, spin-polarised r²SCAN, polymorph S6, seeded moments: opposed 1 (some lines and columns)
Crystal: 24 atoms, lattice volume = 812.826 Å³
Starting moments: Σ|m| = 24 μB on 24 of 24 sites
SCF iter   1: F=-109810.651151 eV  dr2=9.55e1  M=0.000 μB ∫|m|=3.382 μB
SCF iter   2: F=-109874.339472 eV  dr2=1.11e1  M=0.000 μB ∫|m|=1.877 μB
SCF iter  10: F=-109879.956998 eV  dr2=1.07e-4  M=0.000 μB ∫|m|=0.069 μB
SCF iter  18: F=-109879.957239 eV  dr2=3.87e-10  M=0.000 μB ∫|m|=0.000 μB
SCF converged after 18 iterations
Magnetization: 0.0000 μB (124.0000 up, 124.0000 down)
Absolute magnetization: 0.0000 μB (∫|ρ↑−ρ↓|, with the PAW one-centre terms)
E sigma→0 (E₀):  -109879.957239 eV

Our DFT code, spin-polarised r²SCAN, polymorph S6, seeded moments: opposed 2 (some lines and columns)
Crystal: 24 atoms, lattice volume = 812.826 Å³
Starting moments: Σ|m| = 24 μB on 24 of 24 sites
SCF iter   1: F=-109810.451836 eV  dr2=9.57e1  M=0.000 μB ∫|m|=3.228 μB
SCF iter   2: F=-109874.364536 eV  dr2=1.11e1  M=0.000 μB ∫|m|=1.782 μB
SCF iter  10: F=-109879.957018 eV  dr2=1.04e-4  M=0.000 μB ∫|m|=0.066 μB
SCF iter  18: F=-109879.957239 eV  dr2=7.46e-10  M=0.000 μB ∫|m|=0.000 μB
SCF converged after 18 iterations
Magnetization: 0.0000 μB (124.0000 up, 124.0000 down)
Absolute magnetization: 0.0000 μB (∫|ρ↑−ρ↓|, with the PAW one-centre terms)
E sigma→0 (E₀):  -109879.957239 eV

Our DFT code, spin-polarised r²SCAN, polymorph S7, seeded moments: parallel (some lines and columns)
Crystal: 24 atoms, lattice volume = 824.455 Å³
Starting moments: Σ|m| = 24 μB on 24 of 24 sites
SCF iter   1: F=-109812.545895 eV  dr2=9.39e1  M=0.000 μB ∫|m|=2.517 μB
SCF iter   2: F=-109874.377417 eV  dr2=1.11e1  M=0.000 μB ∫|m|=1.546 μB
SCF iter  10: F=-109879.904799 eV  dr2=1.11e-4  M=0.000 μB ∫|m|=0.064 μB
SCF iter  18: F=-109879.904976 eV  dr2=1.22e-10  M=0.000 μB ∫|m|=0.000 μB
SCF converged after 18 iterations
Magnetization: 0.0000 μB (124.0000 up, 124.0000 down)
Absolute magnetization: 0.0000 μB (∫|ρ↑−ρ↓|, with the PAW one-centre terms)
E sigma→0 (E₀):  -109879.904976 eV

Our DFT code, spin-polarised r²SCAN, polymorph S7, seeded moments: opposed 1 (some lines and columns)
Crystal: 24 atoms, lattice volume = 824.455 Å³
Starting moments: Σ|m| = 24 μB on 24 of 24 sites
SCF iter   1: F=-109809.956659 eV  dr2=9.63e1  M=0.000 μB ∫|m|=3.539 μB
SCF iter   2: F=-109874.397196 eV  dr2=1.09e1  M=0.000 μB ∫|m|=1.950 μB
SCF iter   9: F=-109879.904463 eV  dr2=2.22e-4  M=0.000 μB ∫|m|=0.103 μB
SCF iter  17: F=-109879.904976 eV  dr2=1.30e-9  M=0.000 μB ∫|m|=0.000 μB
SCF converged after 17 iterations
Magnetization: 0.0000 μB (124.0000 up, 124.0000 down)
Absolute magnetization: 0.0001 μB (∫|ρ↑−ρ↓|, with the PAW one-centre terms)
E sigma→0 (E₀):  -109879.904976 eV

Our DFT code, spin-polarised r²SCAN, polymorph S7, seeded moments: opposed 2 (some lines and columns)
Crystal: 24 atoms, lattice volume = 824.455 Å³
Starting moments: Σ|m| = 24 μB on 24 of 24 sites
SCF iter   1: F=-109809.842805 eV  dr2=9.64e1  M=0.000 μB ∫|m|=3.313 μB
SCF iter   2: F=-109874.414175 eV  dr2=1.09e1  M=0.000 μB ∫|m|=1.808 μB
SCF iter  10: F=-109879.904771 eV  dr2=9.09e-5  M=0.000 μB ∫|m|=0.063 μB
SCF iter  18: F=-109879.904976 eV  dr2=7.95e-11  M=0.000 μB ∫|m|=0.000 μB
SCF converged after 18 iterations
Magnetization: 0.0000 μB (124.0000 up, 124.0000 down)
Absolute magnetization: 0.0000 μB (∫|ρ↑−ρ↓|, with the PAW one-centre terms)
E sigma→0 (E₀):  -109879.904976 eV

Our DFT code, spin-polarised r²SCAN, polymorph S8, seeded moments: parallel (some lines and columns)
Crystal: 36 atoms, lattice volume = 1195.987 Å³
Starting moments: Σ|m| = 36 μB on 36 of 36 sites
SCF iter   1: F=-164722.481629 eV  dr2=1.37e2  M=0.000 μB ∫|m|=3.728 μB
SCF iter   2: F=-164810.193525 eV  dr2=1.87e1  M=0.000 μB ∫|m|=2.320 μB
SCF iter  10: F=-164819.689826 eV  dr2=1.36e-4  M=0.000 μB ∫|m|=0.088 μB
SCF iter  18: F=-164819.690052 eV  dr2=3.38e-10  M=0.000 μB ∫|m|=0.000 μB
SCF converged after 18 iterations
Magnetization: 0.0000 μB (186.0000 up, 186.0000 down)
Absolute magnetization: 0.0000 μB (∫|ρ↑−ρ↓|, with the PAW one-centre terms)
E sigma→0 (E₀):  -164819.690052 eV

Our DFT code, spin-polarised r²SCAN, polymorph S8, seeded moments: opposed 1 (some lines and columns)
Crystal: 36 atoms, lattice volume = 1195.987 Å³
Starting moments: Σ|m| = 36 μB on 36 of 36 sites
SCF iter   1: F=-164718.482063 eV  dr2=1.41e2  M=0.000 μB ∫|m|=5.093 μB
SCF iter   2: F=-164810.235584 eV  dr2=1.83e1  M=0.000 μB ∫|m|=2.847 μB
SCF iter   9: F=-164819.689272 eV  dr2=3.70e-4  M=0.000 μB ∫|m|=0.150 μB
SCF iter  17: F=-164819.690052 eV  dr2=1.24e-9  M=0.000 μB ∫|m|=0.000 μB
SCF converged after 17 iterations
Magnetization: 0.0000 μB (186.0000 up, 186.0000 down)
Absolute magnetization: 0.0000 μB (∫|ρ↑−ρ↓|, with the PAW one-centre terms)
E sigma→0 (E₀):  -164819.690052 eV

Our DFT code, spin-polarised r²SCAN, polymorph S8, seeded moments: opposed 2 (some lines and columns)
Crystal: 36 atoms, lattice volume = 1195.987 Å³
Starting moments: Σ|m| = 36 μB on 36 of 36 sites
SCF iter   1: F=-164718.941534 eV  dr2=1.40e2  M=0.000 μB ∫|m|=4.599 μB
SCF iter   2: F=-164810.235946 eV  dr2=1.83e1  M=0.000 μB ∫|m|=2.659 μB
SCF iter  10: F=-164819.689746 eV  dr2=1.64e-4  M=0.000 μB ∫|m|=0.094 μB
SCF iter  18: F=-164819.690052 eV  dr2=6.67e-11  M=0.000 μB ∫|m|=0.000 μB
SCF converged after 18 iterations
Magnetization: 0.0000 μB (186.0000 up, 186.0000 down)
Absolute magnetization: 0.0000 μB (∫|ρ↑−ρ↓|, with the PAW one-centre terms)
E sigma→0 (E₀):  -164819.690052 eV
